# Phonons of Cu2O in DFT: TaVCu18As3PO24

Calculated with VASP (r²SCAN+rVV10) and phonopy.

## The displacements

| Run | Atom | Displacement (Å) | Energy above the undisplaced cell (meV) | Restoring force over displacement (eV/Å²) | Electronic steps |
| --- | --- | --- | --- | --- | --- |
| 1 | O 1 | 0.0141 0.0141 0.0000 | 4.39 | 18.440 | 13 |
| 2 | Cu 33 | 0.0141 0.0141 0.0000 | 4.06 | 18.604 | 14 |
| 3 | O 1 | −0.0141 −0.0141 0.0000 | 4.39 | 18.424 | 14 |
| 4 | Cu 33 | −0.0141 −0.0141 0.0000 | 4.92 | 19.282 | 14 |

## The run that the report quotes

```
DAV:   8    -0.906544493652E+03   -0.88393E-03   -0.96906E-03  9096   0.509E-01    0.414E-01
DAV:   9    -0.906544454127E+03    0.39525E-04   -0.22450E-03  7352   0.332E-01    0.240E-01
DAV:  10    -0.906544552587E+03   -0.98460E-04   -0.14281E-03 11536   0.107E-01    0.901E-02
DAV:  11    -0.906544564468E+03   -0.11881E-04   -0.10245E-04  7320   0.646E-02    0.365E-02
DAV:  12    -0.906544566600E+03   -0.21321E-05   -0.37745E-05  8040   0.408E-02    0.255E-02
DAV:  13    -0.906544563383E+03    0.32173E-05   -0.17426E-05  5904   0.304E-02    0.210E-02
DAV:  14    -0.906544561821E+03    0.15614E-05   -0.41354E-06  3904   0.109E-02
   1 F= -.90654456E+03 E0= -.90654456E+03  d E =-.140244E-13
```

```
  FREE ENERGIE OF THE ION-ELECTRON SYSTEM (eV)
  ---------------------------------------------------
  free  energy   TOTEN  =      -906.54456182 eV

  energy  without entropy=     -906.54456182  energy(sigma->0) =     -906.54456182
 POSITION                                       TOTAL-FORCE (eV/Angst)
 -----------------------------------------------------------------------------------
      8.46706     -4.23353      0.00000        -0.002223      0.000888      0.000027
      4.23353      4.23353      0.00000        -0.122696     -0.122696      0.111806
      8.46706      4.23353      0.00000         0.000986      0.000415     -0.000508
      4.23353     -4.23353      0.00000         0.000400      0.000400     -0.000324
      8.46706      0.00000      0.00000         0.000075      0.000075     -0.000428
     12.70060      0.00000      0.00000         0.000415      0.000986     -0.000508
      0.00000      0.00000      0.00000         0.000798      0.000798     -0.000216
      4.23353      0.00000      0.00000         0.000888     -0.002223      0.000027
      8.46706     -4.23353      4.23353         0.000613     -0.000564     -0.000465
     12.70060     -4.23353      4.23353        -0.000640     -0.000640     -0.003890
      8.46706      4.23353      4.23353         0.000265      0.000340     -0.000003
     12.70060      4.23353      4.23353         0.000328      0.000328     -0.000897
      8.46706      0.00000      4.23353         0.000174      0.000174     -0.000135
     12.70060      0.00000      4.23353         0.000340      0.000265     -0.000003
     16.93413      0.00000      4.23353         0.000664      0.000664     -0.000438
      4.23353      0.00000      4.23353        -0.000564      0.000613     -0.000465
     10.58383     -6.35030      2.11677        -0.131726     -0.131726      0.124180
      6.35030      2.11677      2.11677        -0.002155      0.000911      0.000047
     10.58383      2.11677      2.11677         0.000402      0.000402     -0.000272
     14.81736      2.11677      2.11677         0.000962      0.000447     -0.000323
     10.58383     -2.11677      2.11677         0.000911     -0.002155      0.000047
     14.81736     -2.11677      2.11677         0.000918      0.000918     -0.000240
     10.58383      6.35030      2.11677         0.000447      0.000962     -0.000323
      6.35030     -2.11677      2.11677         0.000167      0.000167     -0.000510
     19.05089      2.11677      6.35030         0.000392      0.000392     -0.000894
     14.81736     -6.35030      6.35030         0.000307      0.000409      0.000034
     10.58383      2.11677      6.35030        -0.000501     -0.000501     -0.004145
     14.81736      2.11677      6.35030         0.000696     -0.000637     -0.000467
     10.58383     -2.11677      6.35030         0.000409      0.000307      0.000034
     14.81736     -2.11677      6.35030         0.000188      0.000188     -0.000193
     19.05089     -2.11677      6.35030        -0.000637      0.000696     -0.000467
     14.81736      6.35030      6.35030         0.000631      0.000631     -0.000412
     11.62807     -5.30606      1.05838         0.272685      0.272685     -0.247848
      7.40868      3.17515      1.05838         0.020607      0.021356     -0.021094
     11.64221      3.17515      1.05838         0.021037      0.021037     -0.021075
      7.40868     -5.29192      1.05838         0.020539      0.021388     -0.021125
     11.64221     -1.05838      1.05838         0.021356      0.020607     -0.021094
     15.87575     -1.05838      1.05838         0.020489      0.020489     -0.020836
      3.17515     -1.05838      1.05838         0.021388      0.020539     -0.021125
      7.40868     -1.05838      1.05838         0.021366      0.021366     -0.021375
     11.64221     -5.29192      5.29192         0.021013      0.021013     -0.021562
     15.87575     -5.29192      5.29192         0.021463      0.021391     -0.021122
     11.64221      3.17515      5.29192         0.020989      0.020989     -0.021539
     15.87575      3.17515      5.29192         0.020602      0.020989     -0.020695
     11.64221     -1.05838      5.29192         0.021391      0.021463     -0.021122
     15.87575     -1.05838      5.29192         0.021086      0.021086     -0.021081
     20.10928     -1.05838      5.29192         0.020989      0.020602     -0.020695
      7.40868     -1.05838      5.29192         0.021080      0.021080     -0.021079
      9.52545     -5.29192      3.17515        -0.027455      0.027572      0.027198
     13.75898     -5.29192      3.17515        -0.019406      0.021053      0.021654
      9.52545      3.17515      3.17515        -0.020779      0.021233      0.020753
     13.75898      3.17515      3.17515        -0.021073      0.021565      0.021085
      9.52545     -1.05838      3.17515        -0.020743      0.021093      0.020809
     13.75898     -1.05838      3.17515        -0.020626      0.020840      0.020425
     17.99251     -1.05838      3.17515        -0.020558      0.021258      0.020606
      5.29192     -1.05838      3.17515        -0.020566      0.020974      0.020737
     17.99251      3.17515      7.40868        -0.021042      0.021548      0.021085
     13.75898     -5.29192      7.40868        -0.020779      0.021251      0.020763
     17.99251     -5.29192      7.40868        -0.019520      0.021013      0.021505
     13.75898      3.17515      7.40868        -0.027366      0.027555      0.027042
      9.52545     -1.05838      7.40868        -0.020740      0.020917      0.020477
     13.75898     -1.05838      7.40868        -0.020744      0.021081      0.020775
     17.99251     -1.05838      7.40868        -0.020644      0.021052      0.020756
     22.22604     -1.05838      7.40868        -0.020504      0.021248      0.020617
     11.64221     -7.40868      3.17515         0.027572     -0.027455      0.027198
      7.40868      1.05838      3.17515         0.021093     -0.020743      0.020809
     11.64221      1.05838      3.17515         0.021233     -0.020779      0.020753
     15.87575      1.05838      3.17515         0.021258     -0.020558      0.020606
     11.64221     -3.17515      3.17515         0.021053     -0.019406      0.021654
     15.87575     -3.17515      3.17515         0.020840     -0.020626      0.020425
     11.64221      5.29191      3.17515         0.021565     -0.021073      0.021085
      7.40868     -3.17515      3.17515         0.020974     -0.020566      0.020737
     20.10928      1.05838      7.40868         0.021548     -0.021042      0.021085
     15.87575     -7.40868      7.40868         0.020917     -0.020740      0.020477
     11.64221      1.05838      7.40868         0.021013     -0.019520      0.021505
     15.87575      1.05838      7.40868         0.021052     -0.020644      0.020756
     11.64221     -3.17515      7.40868         0.021251     -0.020779      0.020763
     15.87575     -3.17515      7.40868         0.021081     -0.020744      0.020775
     20.10928     -3.17515      7.40868         0.027555     -0.027366      0.027042
     15.87575      5.29191      7.40868         0.021248     -0.020504      0.020617
      9.52545     -7.40868      1.05838        -0.029556     -0.029556     -0.025643
      5.29192      1.05838      1.05838        -0.020320     -0.020414     -0.021051
      9.52545      1.05838      1.05838        -0.020803     -0.020803     -0.021318
     13.75898      1.05838      1.05838        -0.021072     -0.021103     -0.021477
      9.52545     -3.17515      1.05838        -0.020414     -0.020320     -0.021051
     13.75898     -3.17515      1.05838        -0.029176     -0.029176     -0.025516
      9.52545      5.29191      1.05838        -0.021103     -0.021072     -0.021477
      5.29192     -3.17515      1.05838        -0.020776     -0.020776     -0.021251
     17.99251      1.05838      5.29192        -0.020544     -0.020544     -0.021445
     13.75898     -7.40868      5.29192        -0.020565     -0.020701     -0.020986
      9.52545      1.05838      5.29192        -0.020584     -0.020584     -0.021052
     13.75898      1.05838      5.29192        -0.020687     -0.020603     -0.020994
      9.52545     -3.17515      5.29192        -0.020701     -0.020565     -0.020986
     13.75898     -3.17515      5.29192        -0.020597     -0.020597     -0.021079
     17.99251     -3.17515      5.29192        -0.020603     -0.020687     -0.020994
     13.75898      5.29191      5.29192        -0.020523     -0.020523     -0.021467
 -----------------------------------------------------------------------------------
    total drift:                               -0.022394     -0.022577      0.021074
```

## Frequencies at the wave vectors that the supercell holds, in THz

(0.000, 0.500, 0.000): 0.88 0.88 2.35 2.35 2.54 2.54 2.99 2.99 3.00 3.00 7.37 7.37 17.04 17.04 18.54 18.54 19.20 19.20

(−0.250, −0.250, 0.250): 1.32 1.32 2.28 2.55 2.55 2.62 2.71 2.71 3.75 3.75 4.94 9.27 16.62 16.62 18.39 18.66 19.51 19.51

(0.000, 0.500, 0.500): 1.45 1.45 2.54 2.54 2.62 2.62 2.68 2.68 3.03 3.03 7.44 7.44 17.04 17.04 18.45 18.45 19.21 19.21

(0.500, 0.500, 0.500): 2.05 2.05 2.05 2.46 2.46 2.46 3.50 3.50 3.50 3.53 3.53 11.02 16.27 16.27 16.27 19.75 19.75 19.75

Further known sources of error: the phonons' missing dipole–dipole term.
